# The study of a defect for S1: Na5SbO

Its self-consistent runs, the preliminary ones and those for corrections included. Energies and band edges depend on the cutoff and k-points, and different programs and functionals share no zero. A gap that is reported also takes in k-points off these meshes
| Program | Functional | Cutoff (eV) | Cell | Å³/atom | k-points | Energy (eV) | Band edges on its mesh (eV) | Pressure (GPa) | Largest force (eV/Å) |
| --- | --- | --- | --- | --- | --- | --- | --- | --- | --- |
| Our DFT code | r2scan+rvv10 | 500 | Na20Sb4O4 | 21.218 | 8 | −58040.26262 | 4.0935 5.4451 | 0.156 | 0.0263 |
| Our DFT code | r2scan+rvv10 | 500 | Na20Sb4O4 | 21.327 | 8 | −58040.27099 | 4.0509 5.3952 | 0.001 | 0.0063 |
| Our DFT code | r2scan+rvv10 | 500 | Na20Sb4O4 | 21.327 | 22 | −58040.27802 | 4.0499 5.3948 | 0.005 | 0.0061 |
| Our DFT code | r2scan (the frozen core as stored) | 500 | Na20Sb4O4 | 21.327 | 8 | −58057.98421 | 4.0734 5.4518 | 0.387 | 0.0066 |
| Our DFT code | r2scan (the frozen core as stored) | 500 | Na20Sb4O4 | 21.327 | 22 | −58057.99091 | 4.0725 5.4514 | 0.391 | 0.0066 |
| Our DFT code | r2scan (the frozen core as stored) | 500 | Na20Sb4O4 | 21.327 | 22 | −58057.99091 | 4.0725 5.4514 |  |  |
| Our DFT code | hse06 (the frozen core as stored) | 500 | Na20Sb4O4 | 21.327 | 6 | −57966.96697 | 3.8461 5.3072 |  |  |
| Our DFT code | r2scan (the frozen core as stored) | 500 | Na20Sb4O4 | 21.327 | 16 | −58057.98980 | 4.0726 5.4515 | 0.390 | 0.0065 |
| VASP | r2scan | 420 | Na20Sb4O4 | 21.327 | 16 | −223.58425 |  | −0.239 | 0.0337 |
| VASP | r2scan+rvv10 | 420 | Na20Sb4O4 | 21.327 | 16 | −216.66300 |  | −0.625 | 0.0356 |
| Our DFT code | r2scan | 500 | Na20Sb4O4 | 21.327 | 8 | −58057.98404 | 4.0733 5.4522 | 0.390 | 0.0069 |
| Our DFT code | r2scan | 500 | Na20Sb4O4 | 21.327 | 22 | −58057.99074 | 4.0724 5.4518 | 0.393 | 0.0068 |
| Our DFT code | r2scan | 500 | Na20Sb4O4 | 21.327 | 8 | −58057.98404 | 4.0733 5.4522 |  |  |
| Our DFT code | r2scan | 500 | Na20Sb4O4 | 21.327 | 20 | −58057.98962 | 4.0726 5.4519 |  |  |
| VASP | r2scan+rvv10 | 420 | H2 | 764.940 | 1 | −6.80923 |  | −0.011 | 0.0265 |
| VASP | r2scan+rvv10 | 420 | Na1 | 37.656 | 56 | −3.27982 |  | −0.263 | 0.0000 |
| VASP | r2scan+rvv10 | 420 | Sb2 | 31.584 | 111 | −51.07742 |  | −0.519 | 0.0882 |
| Our DFT code | r2scan+rvv10 (spin) | 500 | Na2O1 | 13.767 | 16 | −3546.14759 | 3.3025 5.8900 | −0.272 | 0.0000 |
| Our DFT code | r2scan+rvv10 | 500 | Na2O1 | 13.767 | 10 | −3546.14734 | 3.2957 5.8901 | −0.273 | 0.0000 |
| Our DFT code | r2scan+rvv10 | 500 | Na2O1 | 13.767 | 45 | −3546.14764 | 3.3050 5.8900 | −0.272 | 0.0000 |
| Our DFT code | r2scan+rvv10 (spin) | 500 | Na6Sb2 | 29.037 | 10 | −21927.91295 | 3.5775 4.5339 | −0.222 | 0.0157 |
| Our DFT code | r2scan+rvv10 | 500 | Na6Sb2 | 29.037 | 10 | −21927.91295 | 3.5775 4.5339 | −0.222 | 0.0157 |
| Our DFT code | r2scan+rvv10 | 500 | Na6Sb2 | 29.037 | 24 | −21927.92115 | 3.5744 4.5331 | −0.222 | 0.0160 |
| Our DFT code | r2scan+rvv10 (spin) | 500 | Na1H1 | 13.591 | 20 | −1504.68320 | 0.6042 5.4776 | 0.073 | 0.0000 |
| Our DFT code | r2scan+rvv10 | 500 | Na1H1 | 13.591 | 16 | −1504.68322 | 0.6453 5.0695 | 0.072 | 0.0000 |
| Our DFT code | r2scan+rvv10 | 500 | Na1H1 | 13.591 | 56 | −1504.68320 | 0.6501 5.2364 | 0.073 | 0.0000 |
